# The study of a defect in HSE06 for S1: Ba5Mg4Br18

Its self-consistent runs, the preliminary ones and those for corrections included. Energies and band edges depend on the cutoff and k-points, and different programs and functionals share no zero. A gap that is reported also takes in k-points off these meshes
| Program | Functional | Cutoff (eV) | Cell | Å³/atom | k-points | Energy (eV) | Band edges on its mesh (eV) | Pressure (GPa) | Largest force (eV/Å) |
| --- | --- | --- | --- | --- | --- | --- | --- | --- | --- |
| Our DFT code | r2scan+rvv10 | 500 | Ba5Mg4Br18 | 31.779 | 10 | −87819.69429 | 3.1291 7.9205 | 0.011 | 0.0300 |
| Our DFT code | r2scan+rvv10 | 500 | Ba5Mg4Br18 | 31.716 | 10 | −87819.69569 | 3.1560 7.9391 | 0.001 | 0.0049 |
| Our DFT code | r2scan+rvv10 | 500 | Ba5Mg4Br18 | 31.716 | 26 | −87819.69582 | 3.1560 7.9391 | 0.000 | 0.0049 |
| Our DFT code | r2scan (the frozen core as stored) | 500 | Ba5Mg4Br18 | 31.716 | 10 | −87857.26088 | 3.1639 8.0234 | 0.710 | 0.0259 |
| Our DFT code | r2scan (the frozen core as stored) | 500 | Ba5Mg4Br18 | 31.716 | 26 | −87857.26099 | 3.1638 8.0234 | 0.710 | 0.0258 |
| Our DFT code | r2scan (the frozen core as stored) | 500 | Ba5Mg4Br18 | 31.716 | 26 | −87857.26099 | 3.1638 8.0234 |  |  |
| Our DFT code | hse06 (the frozen core as stored) | 500 | Ba5Mg4Br18 | 31.716 | 3 | −87653.10524 | 2.6981 7.9893 |  |  |
| Our DFT code | r2scan (the frozen core as stored) | 500 | Ba5Mg4Br18 | 31.716 | 18 | −87857.26096 | 3.1639 8.0234 | 0.710 | 0.0258 |
| VASP | r2scan | 420 | Ba5Mg4Br18 | 31.716 | 18 | −444.92201 |  | 0.844 | 0.0875 |
| VASP | r2scan+rvv10 | 420 | Ba5Mg4Br18 | 31.716 | 18 | −439.66664 |  | 0.232 | 0.0849 |
| Our DFT code | r2scan | 500 | Ba5Mg4Br18 | 31.716 | 10 | −87857.25908 | 3.1686 8.0312 | 0.725 | 0.0233 |
| Our DFT code | r2scan | 500 | Ba5Mg4Br18 | 31.716 | 26 | −87857.25919 | 3.1686 8.0312 | 0.725 | 0.0232 |
| Our DFT code | r2scan | 500 | Ba5Mg4Br18 | 31.716 | 10 | −87857.25908 | 3.1686 8.0312 |  |  |

Its other runs
| Program | Run | Functional | Cutoff or basis | Atoms | k-mesh | Charge | Energy (eV) | Levels round the gap (eV) |
| --- | --- | --- | --- | --- | --- | --- | --- | --- |
| VASP | supercell | pbesol | 300 eV | 54 | one point |  | −202.98827 | 0.011 0.191 4.572 4.644 |
| VASP | supercell | pbesol | 300 eV | 54 | one point | -1 | −204.65854 | 0.325 0.495 4.479 4.507 |
| VASP | supercell | pbesol | 300 eV | 54 | one point | -1 | −204.58791 | 0.504 0.596 4.428 4.498 |
| VASP | supercell | pbesol | 300 eV | 54 | one point | -1 | −205.23439 | 0.028 0.218 4.428 4.482 |
| VASP | supercell | pbesol | 300 eV | 54 | one point | +1 | −205.21302 | −0.143 −0.126 −0.074 4.513 |
| VASP | supercell | pbesol | 300 eV | 54 | one point | +1 | −205.20114 | −0.134 −0.117 −0.065 4.517 |
| VASP | supercell | pbesol | 300 eV | 54 | one point | +1 | −206.41572 | 0.073 0.184 2.781 4.477 |
| VASP | supercell | pbesol | 300 eV | 54 | one point | -1 | −205.22758 | 0.021 0.197 4.446 4.488 |
| VASP | supercell | pbesol | 300 eV | 54 | one point |  | −205.31580 | −0.118 −0.081 4.464 4.526; −0.097 −0.076 0.009 4.467 |
| VASP | supercell | pbesol | 300 eV | 54 | one point |  | −205.28316 | −0.044 0.093 4.511 4.655; −0.048 0.097 0.664 4.518 |
| VASP | supercell | pbesol | 300 eV | 54 | one point |  | −205.31942 | −0.119 −0.083 4.461 4.523; −0.097 −0.082 0.012 4.464 |
| VASP | supercell | r2scan+rvv10 | 420 eV | 54 | one point |  | −879.34087 | −0.227 −0.029 4.965 5.141 |
| VASP | supercell | r2scan+rvv10 | 420 eV | 54 | one point | -1 | −870.89763 | −0.185 0.006 4.855 4.938 |
| VASP | supercell | r2scan+rvv10 | 420 eV | 54 | one point | +1 | −871.65131 | −0.220 −0.033 2.727 4.552 |
| VASP | supercell | r2scan+rvv10 | 420 eV | 54 | one point |  | −870.92391 | −0.273 −0.082 4.845 4.965; −0.275 −0.080 0.989 4.883 |
| VASP | supercell distorted for a carrier | pbesol | 300 eV | 54 | one point | -1 | −204.15035 | 1.532 1.954 4.508 4.717 |
| VASP | supercell distorted for a carrier | pbesol | 300 eV | 54 | one point | -1 | −204.11542 | 0.698 1.942 4.356 4.418 |
| VASP | supercell distorted for a carrier | pbesol | 300 eV | 54 | one point | -1 | −204.26681 | 0.577 1.671 4.423 4.502 |
| VASP | supercell distorted for a carrier | pbesol | 300 eV | 54 | one point | -1 | −204.14503 | 0.700 1.914 4.348 4.409 |
| VASP | supercell distorted for a carrier | pbesol | 300 eV | 54 | one point | -1 | −204.01859 | 0.268 1.349 4.463 4.643 |
| VASP | supercell distorted for a carrier | r2scan+rvv10 | 420 eV | 54 | one point | -1 | −869.73067 | 1.476 1.891 4.902 5.045 |
| VASP | supercell distorted for a carrier | r2scan+rvv10 | 420 eV | 54 | one point | -1 | −869.89189 | 0.454 1.542 4.768 4.850 |
| VASP | supercell | pbesol | 300 eV | 54 | one point | -1 | −205.22610 | 0.024 0.194 4.452 4.486 |
| VASP | supercell | pbesol | 300 eV | 54 | one point | -1 | −205.23455 | 0.028 0.251 4.433 4.484 |
| VASP | supercell | pbesol | 300 eV | 54 | one point |  | −202.98559 | 0.013 0.189 4.572 4.643 |
| VASP | supercell | hse06 | 420 eV | 54 | one point | +1 | −227.67100 | −0.694 −0.489 3.185 4.925 |
| VASP | supercell | hse06 | 420 eV | 54 | one point |  | −223.23819 | −0.689 −0.493 5.133 5.224 |
| VASP | supercell | hse06 | 420 eV | 54 | one point | -1 | −226.73675 | −0.657 −0.474 5.023 5.052 |
| VASP | supercell | hse06 | 420 eV | 54 | one point |  | −226.76574 | −0.767 −0.565 5.065 5.199; −0.765 −0.564 1.074 5.079 |
